# A search for hops corrected by DFT for F2-1: Cs15Na3Nb2V2AsPO24

Its self-consistent runs
| Program | Functional | Cutoff (eV) | Cell | Å³/atom | k-points | Energy (eV) | Pressure (GPa) | Largest force (eV/Å) |
| --- | --- | --- | --- | --- | --- | --- | --- | --- |
